# Thermal conductivity of the lattice: MgCu2Se3O8, polymorph S4

The nominal charges in MgCu2Se3O8 are Mg +2, Cu +1, Se +4 and O -2.

Thermal conductivity of the lattice of polymorph S4, from three-phonon and isotope scattering in the learned potential (phono3py, relaxation times, with the terms between branches)
| T (K) | Mean over directions (W/(m K)) | Share from coherence between branches |
| --- | --- | --- |
| 100 | 2.15 | 7% |
| 200 | 1.20 | 27% |
| 300 | 1.00 | 43% |
| 600 | 0.858 | 66% |
| 900 | 0.825 | 77% |

At 300 K, in W/(m K)
| Mean | Error bar | Along a | Along b | Along c | Mean with 30 nm grains |
| --- | --- | --- | --- | --- | --- |
| 1.0 | ±0.4 | 0.757 | 1.16 | 1.08 | 0.795 |

Sources of the error bar of S4, added in quadrature
| Source | Arithmetic | Change (W/(m K)) |
| --- | --- | --- |
| Mesh, carried on to an endless one | (1.003 − 0.815)/(∛(72/24) − 1) | 0.425 |
| Range of the constants | 0.830 − 0.815 | 0.015 |

Diffusivity κ/C and effusivity √(κC) of S4, from the mean conductivity and the harmonic heat capacity
| T (K) | κ (W/(m K)) | C (MJ/(m³ K)) | Diffusivity (mm²/s) | Effusivity (W √s/(m² K)) |
| --- | --- | --- | --- | --- |
| 100 | 2.15 | 1.20 | 1.80 | 1600 |
| 300 | 1.00 | 2.34 | 0.429 | 1530 |
| 600 | 0.858 | 2.81 | 0.306 | 1550 |

The modes of S4 at 300 K, with medians weighted by the heat carried as particles
| Median frequency (THz) | Speed (km/s) | Lifetime (ps) | Mean free path (nm) |
| --- | --- | --- | --- |
| 1.0 | 1.90 | 8.7 | 18 |

Anharmonicity of S4
| T (K) | Width ÷ frequency, capped at 100%, mean by heat capacity | Heat capacity in overdamped modes | Anharmonic share of the rms force |
| --- | --- | --- | --- |
| 100 | 0.7% | 0.0% | 19% |
| 300 | 2.6% | 0.0% | 25% |
| 600 | 5.0% | 0.0% | 36% |

Limits and warnings
The bar is the mean's alone, and covers the mesh and the range of the third-order constants, but those constants weren't tested against DFT for S4. It doesn't cover the harmonic supercell's size, four-phonon scattering, the shift of frequencies with temperature or defects, which may matter more.
In S4 a coarser mesh changes the value at 300 K by −19%, so it isn't converged to better than that.
With the force constants interpolated between the supercell's own wave vectors, S4 has imaginary modes down to 0.23i THz, which are left out of any sum that meets them. At q = (0, −1/8, −1/8) in the conventional cell's reciprocal axes, interpolation gives 0.23i THz, and a supercell that holds that wave vector gives 0.35 THz. So that mode is an artefact of the interpolation.
For Mg in S4 43% of the rms force isn't harmonic at 600 K, so that element's motion is rough from there.
No separate long-range electric term is added to the phonons, so the splitting of longitudinal from transverse optical modes is missing at Γ and rough near it.
The values are for a perfect crystal, and assume that the phase survives at each temperature.

Wall time and hardware
The test of anharmonicity, the third-order constants and phono3py's three runs, in the learned potential, for S4 (56 atoms in the cell): 1,784 s on one H100 and 20 CPU cores, both shared with up to five other calculations.


